# Self-consistent phonons for LiH3O2: LiAgH2O2

Its self-consistent runs, the preliminary ones and those for corrections included. Energies and band edges depend on the cutoff and k-points, and different programs and functionals share no zero. A gap that is reported also takes in k-points off these meshes
| Program | Functional | Cutoff (eV) | Cell | Å³/atom | k-points | Energy (eV) | Band edges on its mesh (eV) | Pressure (GPa) | Largest force (eV/Å) |
| --- | --- | --- | --- | --- | --- | --- | --- | --- | --- |
| Our DFT code | r2scan+rvv10 | 500 | Li2O4H6 | 7.341 | 37 | −2784.68749 | −0.1521 5.3176 | −0.220 | 0.0353 |
| Our DFT code | r2scan+rvv10 | 500 | Li2O4H6 | 7.322 | 37 | −2784.68796 | −0.1365 5.3417 | 0.000 | 0.0002 |
| Our DFT code | r2scan+rvv10 | 500 | Li2O4H6 | 7.322 | 128 | −2784.68795 | −0.1332 5.3417 | 0.001 | 0.0002 |
| Our DFT code | r2scan+rvv10 | 500 | Li2O4H6 | 7.322 | 36 | −2784.68795 | −0.1590 5.5714 | 0.000 | 0.0002 |
| Our DFT code | r2scan+rvv10 | 500 | Li8O16H24 | 7.472 | 9 | −11132.98595 | 0.4776 5.0468 | 0.100 | 6.3945 |
| Our DFT code | r2scan+rvv10 | 500 | Li8O16H24 | 7.472 | 9 | −11134.30723 | −0.0406 5.2688 | 1.387 | 7.9802 |
| Our DFT code | r2scan+rvv10 | 500 | Li8O16H24 | 7.472 | 9 | −11134.25720 | 0.2038 5.0511 | −2.465 | 9.8575 |
| Our DFT code | r2scan+rvv10 | 500 | Li8O16H24 | 7.472 | 9 | −11133.45893 | 0.0187 5.2037 | −0.881 | 12.1687 |
| Our DFT code | r2scan+rvv10 | 500 | Li8O16H24 | 7.472 | 9 | −11132.66792 | 0.5029 5.1544 | 2.491 | 15.7670 |
| Our DFT code | r2scan+rvv10 | 500 | Li8O16H24 | 7.472 | 9 | −11134.12059 | 0.1177 5.1359 | −1.986 | 8.6091 |
| Our DFT code | r2scan+rvv10 | 500 | Li8O16H24 | 7.472 | 9 | −11131.87964 | 0.0520 5.0017 | −2.066 | 13.2531 |
| Our DFT code | r2scan+rvv10 | 500 | Li8O16H24 | 7.472 | 9 | −11133.71731 | 0.0579 5.2052 | 0.462 | 9.3965 |
| Our DFT code | r2scan+rvv10 | 500 | Li8O16H24 | 7.472 | 9 | −11133.88601 | −0.0780 4.9996 | −4.636 | 11.2984 |
| Our DFT code | r2scan+rvv10 | 500 | Li8O16H24 | 7.472 | 9 | −11134.77671 | 0.1327 5.2113 | −0.766 | 7.9224 |
| Our DFT code | r2scan+rvv10 | 500 | Li8O16H24 | 7.472 | 9 | −11133.73097 | 0.2084 5.2577 | 3.425 | 8.0895 |
| Our DFT code | r2scan+rvv10 | 500 | Li8O16H24 | 7.472 | 9 | −11133.26213 | −0.1072 5.0691 | −2.184 | 6.9911 |
| Our DFT code | r2scan+rvv10 | 500 | Li8O16H24 | 7.472 | 9 | −11133.51722 | 0.2833 5.0081 | −2.601 | 5.5758 |
| Our DFT code | r2scan+rvv10 | 500 | Li8O16H24 | 7.472 | 9 | −11132.86919 | 0.0247 4.8383 | −2.652 | 8.6989 |
